# Powder patterns and thermal motion: KV12Ag2Au9O36, polymorph S374

DFT here is VASP in r²SCAN+rVV10.

The nominal charges in KV12Ag2Au9O36 are K +1, V +5, Ag +1, Au +1 and O -2.

Conventional cell of polymorph S374 at 300 K, from DFT's static cell and the learned potential's expansion by zero-point and thermal motion together
| Space group | a (Å) | b | c | α (°) | β | γ |
| --- | --- | --- | --- | --- | --- | --- |
| P1 | 8.572 | 9.443 | 13.282 | 71.8 | 89.2 | 63.3 |

Its highest X-ray peaks from 2θ = 3.1° to 70°, simulated for a wavelength of 1.5406 Å and lines 0.12° wide, each given by the reflection that adds the most at its top, and how far the learned potential's own cell would shift that
| h k l | d (Å) | 2θ (°) | Peak's height (highest = 100) | Shift in 2θ (°) |
| --- | --- | --- | --- | --- |
| 0 0 1 | 12.473 | 7.08 | 59 | 0.00 |
| 0 1 1 | 8.054 | 10.98 | 43 | 0.02 |
| 1 0 −1 | 6.949 | 12.73 | 32 | −0.16 |
| 0 1 2 | 6.003 | 14.74 | 100 | 0.04 |
| 0 2 4 | 3.002 | 29.74 | 58 | 0.08 |
| 0 2 −2 | 2.920 | 30.59 | 59 | −0.07 |

Mean square displacements in S374 at 300 K, in the learned potential (Å²)
| O | K | V | Ag | Au |
| --- | --- | --- | --- | --- |
| 0.0245 | 0.0274 | 0.0150 | 0.0344 | 0.0195 |

Limits and warnings
Texture, absorption, anomalous scattering and diffuse scattering are left out.
In S374 55% of the rms force at 600 K isn't harmonic, so its values at that temperature and above are rough.
For Ag in S374 66% of the rms force isn't harmonic at 300 K, so that element's motion is rough from there.
No separate long-range electric term is added to the phonons, so the splitting of longitudinal from transverse optical modes is missing at Γ and rough near it.
